# The filling of voids for S514: SrCuHg3Au2I12

Its self-consistent runs, the preliminary ones and those for corrections included. Energies and band edges depend on the cutoff and k-points, and different programs and functionals share no zero
| Program | Functional | Cutoff (eV) | Cell | Å³/atom | k-points | Energy (eV) | Pressure (GPa) | Largest force (eV/Å) |
| --- | --- | --- | --- | --- | --- | --- | --- | --- |
| VASP | r2scan+rvv10 (spin) | 500 | Sr1Cu1Hg3Au2I12 | 37.543 | 7 | −576.03071 |  | 0.0302 |
| VASP | r2scan+rvv10 | 600 | Sr1Cu1Hg3Au2I12 | 37.511 | 8 | −576.08653 | −0.001 | 0.0090 |
| VASP | r2scan+rvv10 (spin) | 500 | Sr1Cu1Hg3Au2I12Li1 | 37.789 | 7 | −582.41431 |  | 0.6061 |
| VASP | r2scan+rvv10 | 600 | Sr1Cu1Hg3Au2I12Li1 | 37.822 | 7 | −582.64204 | −0.045 | 0.0183 |
| VASP | r2scan+rvv10 (spin) | 500 | Sr1Cu1Hg3Au2I12Li1 | 37.690 | 7 | −582.40622 |  | 0.4829 |
| VASP | r2scan+rvv10 | 600 | Sr1Cu1Hg3Au2I12Li1 | 37.473 | 7 | −582.59285 | 0.026 | 0.0279 |
| VASP | r2scan+rvv10 | 600 | Sr1Cu1Hg3Au2I12Li1 | 37.473 | 36 | −582.62230 | −0.013 | 0.0345 |
| VASP | r2scan+rvv10 (spin) | 500 | Sr1Cu1Hg3Au2I12Li1 | 37.822 | 7 | −582.59101 |  | 0.0190 |
| VASP | r2scan+rvv10 | 600 | Sr1Cu1Hg3Au2I12Li1 | 37.694 | 7 | −582.64469 | −0.027 | 0.0089 |
| VASP | r2scan+rvv10 | 600 | Sr1Cu1Hg3Au2I12Li1 | 37.483 | 16 | −582.64613 | 0.014 | 0.0184 |
| VASP | r2scan+rvv10 (spin) | 500 | Cu3I4 | 29.843 | 4 | −130.52429 |  | 0.0013 |
| VASP | r2scan+rvv10 | 600 | Cu3I4 | 29.058 | 8 | −130.57113 | −0.020 | 0.0065 |
| VASP | r2scan+rvv10 (spin) | 500 | Cu3I4 | 29.058 | 10 | −130.52434 |  | 0.0029 |
| VASP | r2scan+rvv10 | 500 | Cu3I4 | 29.058 | 10 | −130.52428 |  | 0.0025 |
| VASP | r2scan+rvv10 (spin) | 500 | Cu3I4 | 29.058 | 18 | −130.52384 |  | 0.0033 |
| VASP | r2scan+rvv10 (spin) | 500 | Cu6I8 | 29.058 | 13 | −261.07778 |  | 0.0092 |
| VASP | r2scan+rvv10 | 500 | Cu3I4 | 29.058 | 14 | −130.53471 |  | 0.0089 |
| VASP | r2scan+rvv10 | 600 | Cu3I4 | 29.058 | 19 | −130.52754 | 0.071 | 0.0033 |
| VASP | r2scan+rvv10 (spin) | 500 | Hg2I4 | 42.155 | 9 | −196.68224 |  | 0.0675 |
| VASP | r2scan+rvv10 | 600 | Hg2I4 | 40.215 | 7 | −196.70059 | 0.029 | 0.0089 |
| VASP | r2scan+rvv10 | 600 | Hg2I4 | 40.231 | 7 | −196.70063 | 0.001 | 0.0014 |
| VASP | r2scan+rvv10 | 600 | Hg2I4 | 40.231 | 26 | −196.73687 | −0.087 | 0.0207 |
| VASP | r2scan+rvv10 (spin) | 500 | Li1I1 | 26.575 | 10 | −31.13830 |  | 0.0000 |
| VASP | r2scan+rvv10 | 600 | Li1I1 | 26.802 | 8 | −31.13117 | −0.007 | 0.0000 |
| VASP | r2scan+rvv10 | 600 | Li1I1 | 26.802 | 20 | −31.14551 | −0.154 | 0.0000 |
| VASP | r2scan+rvv10 (spin) | 500 | Sr4I8 | 43.413 | 6 | −296.23889 |  | 0.0494 |
| VASP | r2scan+rvv10 | 600 | Sr4I8 | 42.576 | 5 | −296.23438 | −0.005 | 0.0043 |
| VASP | r2scan+rvv10 | 600 | Sr4I8 | 42.576 | 15 | −296.26948 | −0.051 | 0.0083 |
| VASP | r2scan+rvv10 (spin) | 500 | Li2Au2I8 | 35.010 | 6 | −307.71957 |  | 0.0948 |
| VASP | r2scan+rvv10 | 600 | Li2Au2I8 | 33.464 | 5 | −307.78333 | 0.012 | 0.0073 |
| VASP | r2scan+rvv10 | 600 | Li2Au2I8 | 33.464 | 21 | −307.79130 | −0.053 | 0.0211 |
| VASP | r2scan+rvv10 | 600 | Sr1Cu1Hg3Au2I12Li1 | 37.483 | 10 | −582.64419 | 0.036 | 0.0116 |
